# A pull to the peak of the stress for F2-1: Sn4B6Pb5O18

Its self-consistent runs, the preliminary ones and those for corrections included. Energies and band edges depend on the cutoff and k-points, and different programs and functionals share no zero. A gap that is reported also takes in k-points off these meshes
| Program | Functional | Cutoff (eV) | Cell | Å³/atom | k-points | Energy (eV) | Band edges on its mesh (eV) | Pressure (GPa) | Largest force (eV/Å) |
| --- | --- | --- | --- | --- | --- | --- | --- | --- | --- |
| Our DFT code | r2scan+rvv10 | 500 | Pb5Sn4B6O18 | 15.863 | 13 | −94918.71746 | 6.2178 8.3546 | 0.001 | 0.0031 |
| Our DFT code | r2scan+rvv10 | 500 | Pb5Sn4B6O18 | 15.863 | 50 | −94918.71754 | 6.2741 8.3238 | 0.001 | 0.0031 |
| Our DFT code | r2scan+rvv10 | 500 | Pb5Sn4B6O18 | 15.932 | 16 | −94918.71420 | 6.1406 8.2818 | 0.012 | 0.0009 |
| Our DFT code | r2scan+rvv10 | 500 | Pb5Sn4B6O18 | 16.092 | 16 | −94918.70566 | 5.9966 8.1857 | −0.338 | 0.0014 |
| Our DFT code | r2scan+rvv10 | 500 | Pb5Sn4B6O18 | 16.092 | 16 | −94918.70601 | 6.0204 8.1767 | −0.249 | 0.0017 |
| Our DFT code | r2scan+rvv10 | 500 | Pb5Sn4B6O18 | 15.931 | 16 | −94918.70333 | 6.1446 8.2849 | 0.010 | 0.0024 |
| Our DFT code | r2scan+rvv10 | 500 | Pb5Sn4B6O18 | 15.931 | 16 | −94918.70738 | 6.1569 8.2787 | −0.001 | 0.0005 |
| Our DFT code | r2scan+rvv10 | 500 | Pb5Sn4B6O18 | 15.931 | 16 | −94918.71021 | 6.1540 8.2869 | 0.062 | 0.0017 |
| Our DFT code | r2scan+rvv10 | 500 | Pb5Sn4B6O18 | 15.962 | 16 | −94918.71483 | 6.1119 8.2632 | −0.054 | 0.0016 |
| Our DFT code | r2scan+rvv10 | 500 | Pb5Sn4B6O18 | 16.253 | 16 | −94918.67674 | 5.8066 8.1267 | −0.144 | 0.0014 |
| Our DFT code | r2scan+rvv10 | 500 | Pb5Sn4B6O18 | 16.293 | 16 | −94918.67710 | 5.7775 8.1032 | −0.198 | 0.0013 |
| Our DFT code | r2scan+rvv10 | 500 | Pb5Sn4B6O18 | 16.291 | 16 | −94918.67711 | 5.7792 8.1042 | −0.197 | 0.0023 |
| Our DFT code | r2scan+rvv10 | 500 | Pb5Sn4B6O18 | 16.717 | 16 | −94918.57324 | 5.3841 7.9313 | −0.238 | 0.0008 |
| Our DFT code | r2scan+rvv10 | 500 | Pb5Sn4B6O18 | 16.777 | 16 | −94918.57431 | 5.3434 7.8982 | −0.308 | 0.0016 |
| Our DFT code | r2scan+rvv10 | 500 | Pb5Sn4B6O18 | 16.788 | 16 | −94918.57436 | 5.3359 7.8915 | −0.323 | 0.0015 |
| Our DFT code | r2scan+rvv10 | 500 | Pb5Sn4B6O18 | 17.277 | 16 | −94918.43949 | 4.9443 7.7159 | −0.315 | 0.0019 |
| Our DFT code | r2scan+rvv10 | 500 | Pb5Sn4B6O18 | 17.324 | 16 | −94918.44037 | 4.9165 7.6911 | −0.361 | 0.0009 |
| Our DFT code | r2scan+rvv10 | 500 | Pb5Sn4B6O18 | 17.332 | 16 | −94918.44039 | 4.9122 7.6872 | −0.370 | 0.0018 |
| Our DFT code | r2scan+rvv10 | 500 | Pb5Sn4B6O18 | 17.329 | 16 | −94918.44040 | 4.9147 7.6880 | −0.369 | 0.0012 |
| Our DFT code | r2scan+rvv10 | 500 | Pb5Sn4B6O18 | 17.864 | 16 | −94918.30250 | 4.5375 7.4405 | −0.338 | 0.0018 |
| Our DFT code | r2scan+rvv10 | 500 | Pb5Sn4B6O18 | 17.854 | 16 | −94918.30412 | 4.5547 7.4134 | −0.342 | 0.0010 |
| Our DFT code | r2scan+rvv10 | 500 | Pb5Sn4B6O18 | 17.826 | 16 | −94918.30549 | 4.5898 7.3821 | −0.338 | 0.0011 |
| Our DFT code | r2scan+rvv10 | 500 | Pb5Sn4B6O18 | 17.791 | 16 | −94918.30625 | 4.6255 7.3663 | −0.326 | 0.0012 |
| Our DFT code | r2scan+rvv10 | 500 | Pb5Sn4B6O18 | 17.660 | 16 | −94918.31291 | 4.7659 7.3325 | −0.276 | 0.0003 |
| Our DFT code | r2scan+rvv10 | 500 | Pb5Sn4B6O18 | 17.514 | 16 | −94918.33871 | 4.9022 7.3374 | −0.275 | 0.0020 |
| Our DFT code | r2scan+rvv10 | 500 | Pb5Sn4B6O18 | 17.351 | 16 | −94918.39414 | 4.9909 7.4269 | −0.352 | 0.0024 |
| Our DFT code | r2scan+rvv10 | 500 | Pb5Sn4B6O18 | 17.173 | 16 | −94918.47389 | 5.0452 7.6000 | −0.415 | 0.0015 |
| Our DFT code | r2scan+rvv10 | 500 | Pb5Sn4B6O18 | 16.979 | 16 | −94918.55501 | 5.1094 7.8466 | −0.452 | 0.0017 |
| Our DFT code | r2scan+rvv10 | 500 | Pb5Sn4B6O18 | 16.716 | 16 | −94918.60707 | 5.2618 8.0704 | −0.305 | 0.0013 |
| Our DFT code | r2scan+rvv10 | 500 | Pb5Sn4B6O18 | 16.635 | 16 | −94918.61925 | 5.3219 8.1146 | 0.004 | 0.0009 |
| Our DFT code | r2scan+rvv10 | 500 | Pb5Sn4B6O18 | 16.691 | 16 | −94918.61982 | 5.2824 8.0781 | −0.160 | 0.0020 |
| Our DFT code | r2scan+rvv10 | 500 | Pb5Sn4B6O18 | 16.674 | 16 | −94918.62006 | 5.2945 8.0855 | −0.108 | 0.0024 |
| Our DFT code | r2scan+rvv10 | 500 | Pb5Sn4B6O18 | 17.060 | 16 | −94918.50938 | 5.1199 7.7854 | −0.361 | 0.0012 |
| Our DFT code | r2scan+rvv10 | 500 | Pb5Sn4B6O18 | 17.053 | 16 | −94918.50941 | 5.1236 7.7894 | −0.353 | 0.0010 |
| Our DFT code | r2scan+rvv10 | 500 | Pb5Sn4B6O18 | 17.598 | 16 | −94918.37072 | 4.7207 7.5969 | −0.359 | 0.0011 |
| Our DFT code | r2scan+rvv10 | 500 | Pb5Sn4B6O18 | 17.593 | 16 | −94918.37095 | 4.7285 7.5873 | −0.359 | 0.0014 |
| Our DFT code | r2scan+rvv10 | 500 | Pb5Sn4B6O18 | 17.191 | 16 | −94918.47517 | 5.0179 7.7376 | −0.364 | 0.0013 |
